# Powder patterns and thermal motion: Na3Hg2HN6O19, polymorph S16

DFT here is VASP in r²SCAN+rVV10.

The nominal charges in Na3Hg2HN6O19 are Na +1, Hg +2, H +1, N +5 and O -2.

Conventional cell of polymorph S16 at 300 K, from DFT's static cell and the learned potential's expansion by zero-point and thermal motion together
| Space group | a (Å) | b | c | α (°) | β | γ |
| --- | --- | --- | --- | --- | --- | --- |
| P1 | 8.058 | 8.052 | 12.184 | 87.0 | 87.7 | 89.5 |

Its highest X-ray peaks from 2θ = 3.1° to 70°, simulated for a wavelength of 1.5406 Å and lines 0.12° wide, each given by the reflection that adds the most at its top, and how far the learned potential's own cell would shift that
| h k l | d (Å) | 2θ (°) | Peak's height (highest = 100) | Shift in 2θ (°) |
| --- | --- | --- | --- | --- |
| 1 0 0 | 8.051 | 10.98 | 66 | −0.10 |
| 1 0 −1 | 6.596 | 13.41 | 100 | −0.08 |
| 1 1 1 | 5.300 | 16.71 | 47 | −0.09 |
| 1 0 2 | 4.945 | 17.92 | 75 | −0.17 |
| 1 2 −1 | 3.400 | 26.19 | 58 | −0.05 |
| 1 2 3 | 2.783 | 32.13 | 46 | −0.17 |

Mean square displacements in S16 at 300 K, in the learned potential (Å²)
| H | N | O | Na | Hg |
| --- | --- | --- | --- | --- |
| 0.0417 | 0.0244 | 0.0353 | 0.0306 | 0.0248 |

Limits and warnings
Texture, absorption, anomalous scattering and diffuse scattering are left out.
Neutrons are strongly absorbed by natural Hg, and that absorption is left out.
With the force constants interpolated between the supercell's own wave vectors, S16 has imaginary modes down to 0.14i THz, which are left out of any sum that meets them. At q = (0, 1/8, 1/8) in the conventional cell's reciprocal axes, interpolation gives 0.14i THz, and a supercell that holds that wave vector gives 0.27 THz. So that mode is an artefact of the interpolation.
In S16 41% of the rms force at 300 K isn't harmonic, so its values at that temperature and above are rough.
For H in S16 43% of the rms force isn't harmonic at 100 K, so that element's motion is rough from there.
No separate long-range electric term is added to the phonons, so the splitting of longitudinal from transverse optical modes is missing at Γ and rough near it.
Ordinary hydrogen gives neutrons a large incoherent background, and the deuteride's strengths would differ.
